# Excerpts of the DFT runs: VCo5F20

Calculated with VASP (r²SCAN+rVV10).

The nominal charges in VCo5F20 are V +5, Co +3 and F -1.

VASP's OSZICAR for state S9:
       N       E                     dE             d eps       ncg     rms          rms(c)
DAV:   1     0.745759613269E+04    0.74576E+04   -0.11088E+05 24930   0.374E+03
DAV:   2     0.189239652445E+04   -0.55652E+04   -0.49691E+04 23595   0.147E+03
DAV:   3     0.679081777397E+02   -0.18245E+04   -0.17016E+04 30790   0.915E+02
DAV:   4    -0.280018155749E+03   -0.34793E+03   -0.30599E+03 31560   0.452E+02
DAV:   5    -0.342584334553E+03   -0.62566E+02   -0.57826E+02 31940   0.299E+02
DAV:   6    -0.354701667692E+03   -0.12117E+02   -0.11691E+02 32230   0.133E+02    0.571E+01
DAV:   7    -0.217043511829E+03    0.13766E+03   -0.26756E+02 29370   0.250E+02    0.329E+01
DAV:   8    -0.209194125856E+03    0.78494E+01   -0.47598E+01 31720   0.161E+02    0.414E+01
DAV:   9    -0.202530254890E+03    0.66639E+01   -0.14751E+01 31010   0.112E+02    0.224E+01
DAV:  10    -0.202110642484E+03    0.41961E+00   -0.90661E+00 29215   0.942E+01    0.291E+01
DAV:  11    -0.201177519911E+03    0.93312E+00   -0.91901E+00 28770   0.694E+01    0.202E+01
DAV:  12    -0.201081839872E+03    0.95680E-01   -0.22178E+00 30505   0.366E+01    0.129E+01
DAV:  13    -0.201473468640E+03   -0.39163E+00   -0.45411E-01 30860   0.167E+01    0.111E+01
DAV:  14    -0.201681406075E+03   -0.20794E+00   -0.14143E+00 27695   0.426E+01    0.593E+00
DAV:  15    -0.201675302557E+03    0.61035E-02   -0.88898E-01 31050   0.178E+01    0.349E+00
DAV:  16    -0.201731271478E+03   -0.55969E-01   -0.20647E-01 28900   0.132E+01    0.167E+00
DAV:  17    -0.201739598461E+03   -0.83270E-02   -0.54786E-02 32120   0.679E+00    0.103E+00
DAV:  18    -0.201740349929E+03   -0.75147E-03   -0.21568E-02 31650   0.453E+00    0.628E-01
DAV:  19    -0.201742451721E+03   -0.21018E-02   -0.65164E-03 32240   0.289E+00    0.418E-01
DAV:  20    -0.201742892166E+03   -0.44045E-03   -0.45895E-03 32050   0.257E+00    0.287E-01
DAV:  21    -0.201742958290E+03   -0.66123E-04   -0.27106E-03 31750   0.133E+00    0.211E-01
DAV:  22    -0.201743171918E+03   -0.21363E-03   -0.15317E-03 31570   0.139E+00    0.162E-01
DAV:  23    -0.201743447177E+03   -0.27526E-03   -0.19125E-03 32170   0.127E+00    0.130E-01
DAV:  24    -0.201743720073E+03   -0.27290E-03   -0.11688E-03 32150   0.701E-01    0.108E-01
DAV:  25    -0.201743947610E+03   -0.22754E-03   -0.60579E-04 25140   0.890E-01    0.964E-02
DAV:  26    -0.201744144372E+03   -0.19676E-03   -0.82386E-04 30790   0.768E-01    0.819E-02
DAV:  27    -0.201744286339E+03   -0.14197E-03   -0.77237E-04 26200   0.892E-01    0.695E-02
DAV:  28    -0.201744417951E+03   -0.13161E-03   -0.61666E-04 28430   0.457E-01    0.621E-02
DAV:  29    -0.201744454086E+03   -0.36135E-04   -0.10528E-04 21120   0.275E-01    0.547E-02
DAV:  30    -0.201744486519E+03   -0.32433E-04   -0.17563E-04 23330   0.370E-01    0.518E-02
DAV:  31    -0.201744501973E+03   -0.15454E-04   -0.42195E-04 26610   0.584E-01    0.454E-02
DAV:  32    -0.201744482013E+03    0.19960E-04   -0.71074E-04 27920   0.767E-01    0.335E-02
DAV:  33    -0.201744558044E+03   -0.76031E-04   -0.31692E-04 21890   0.258E-01    0.183E-02
DAV:  34    -0.201744572943E+03   -0.14898E-04   -0.42462E-05 16410   0.123E-01    0.118E-02
DAV:  35    -0.201744577108E+03   -0.41656E-05   -0.20588E-05 13460   0.973E-02
   1 F= -.20174458E+03 E0= -.20174458E+03  d E =-.281627E-26  mag=    19.9999

VASP's OUTCAR for state S9, positions and forces, with the atoms in the order F F F F F F F F F F F F F F F F F F F F V Co Co Co Co Co:
 POSITION                                       TOTAL-FORCE (eV/Angst)
 -----------------------------------------------------------------------------------
      1.97677      5.34080      5.33216         0.005734      0.001294     -0.000815
      1.08593      1.16070      3.01078         0.013597     -0.014884      0.003788
      4.11731      4.51790      3.94208        -0.016070      0.011326     -0.003351
      1.27440      4.21808      7.62508        -0.006243      0.000641      0.000969
      4.39361      2.96758      1.73543         0.001478      0.001503      0.006113
      4.26482      3.69338     11.09715         0.002281     -0.004545      0.004705
      1.92969      2.94036      9.98411        -0.000764      0.003310      0.003742
      1.05682      4.94455      0.41970        -0.003698      0.005237     -0.001533
      4.20286      5.97583      6.38216         0.000879      0.005422      0.023045
      2.00860      6.54069      7.57244        -0.000529      0.002065     -0.004325
      3.59838      4.86007      8.57587        -0.005336     -0.003134      0.006419
      1.72917      3.87227      2.92520        -0.005060     -0.010279     -0.003696
      3.46512      1.83837      3.95870         0.004063      0.007822     -0.000311
      4.38107      2.26729      8.79066         0.006468      0.004131      0.000064
      1.81522      2.24770      0.47649        -0.001898      0.008132     -0.009739
      0.88671      5.37485     10.05939         0.000742     -0.002437      0.002508
      3.55626      6.33436     11.23701        -0.000099     -0.011516      0.009389
      3.34177      0.39642      1.63977         0.000748      0.002494     -0.007412
      0.91564      2.70548      5.24583         0.000116      0.001743      0.002466
      3.33584      3.57090      6.47195         0.006362      0.000843     -0.000356
      2.81923      5.15891      6.93515         0.000883     -0.006840     -0.002559
      2.65077      2.67371     11.69923         0.000213      0.000008      0.008940
      2.65120      5.49199      3.38101         0.003858     -0.003702     -0.021141
      0.22402      3.28363      0.08646         0.001656      0.000042      0.000541
      0.25143      2.82714      3.65980        -0.005893     -0.000603     -0.018669
      0.32320      3.73470      9.22212        -0.003490      0.001927      0.001218
 -----------------------------------------------------------------------------------
    total drift:                               -0.019035      0.004553     -0.007174
